# Thermal conductivity of the lattice: PtPb3Cl10, polymorph S35

The nominal charges in PtPb3Cl10 are Pt +4, Pb +2 and Cl -1.

Thermal conductivity of the lattice of polymorph S35, from three-phonon and isotope scattering in the learned potential (phono3py, relaxation times, with the terms between branches)
| T (K) | Mean over directions (W/(m K)) | Share from coherence between branches |
| --- | --- | --- |
| 100 | 0.412 | 46% |
| 200 | 0.360 | 69% |
| 300 | 0.343 | 78% |
| 600 | 0.326 | 88% |
| 900 | 0.321 | 92% |

At 300 K, in W/(m K)
| Mean | Error bar | Along a | Along b | Along c | Mean with 30 nm grains |
| --- | --- | --- | --- | --- | --- |
| 0.34 | ±0.05 | 0.344 | 0.349 | 0.339 | 0.334 |

Sources of the error bar of S35, added in quadrature
| Source | Arithmetic | Change (W/(m K)) |
| --- | --- | --- |
| Mesh, carried on to an endless one | (0.343 − 0.322)/(∛(72/24) − 1) | 0.047 |
| Range of the constants | 0.317 − 0.322 | −0.005 |

Diffusivity κ/C and effusivity √(κC) of S35, from the mean conductivity and the harmonic heat capacity
| T (K) | κ (W/(m K)) | C (MJ/(m³ K)) | Diffusivity (mm²/s) | Effusivity (W √s/(m² K)) |
| --- | --- | --- | --- | --- |
| 100 | 0.412 | 1.10 | 0.374 | 670 |
| 300 | 0.343 | 1.50 | 0.229 | 720 |
| 600 | 0.326 | 1.57 | 0.208 | 720 |

The modes of S35 at 300 K, with medians weighted by the heat carried as particles
| Median frequency (THz) | Speed (km/s) | Lifetime (ps) | Mean free path (nm) |
| --- | --- | --- | --- |
| 0.6 | 0.96 | 2.4 | 2.3 |

Anharmonicity of S35
| T (K) | Width ÷ frequency, capped at 100%, mean by heat capacity | Heat capacity in overdamped modes | Anharmonic share of the rms force |
| --- | --- | --- | --- |
| 100 | 3.1% | 0.0% | 19% |
| 300 | 8.5% | 0.0% | 32% |
| 600 | 16.8% | 0.0% | 49% |

Limits and warnings
The bar is the mean's alone, and covers the mesh and the range of the third-order constants, but those constants weren't tested against DFT for S35. It doesn't cover the harmonic supercell's size, four-phonon scattering, the shift of frequencies with temperature or defects, which may matter more.
The formula for the coherence counts beating within one layer, chain or molecular unit as flow, even where no force joins that unit to the next. So it can overstate the conductivity across weak bonds, and with it the mean, which the bar doesn't cover.
In S35 the modes' widths at 300 K average 9% of their frequencies, counting none as over 100%, and modes wider than their frequency hold 0.0% of the heat capacity. The theory takes the widths to be small, so the value is far rougher than its bar.
In S35 49% of the rms force at 600 K isn't harmonic, so its values at that temperature and above are rough.
For Pb in S35 42% of the rms force isn't harmonic at 300 K, so that element's motion is rough from there.
No separate long-range electric term is added to the phonons, so the splitting of longitudinal from transverse optical modes is missing at Γ and rough near it.
The values are for a perfect crystal, and assume that the phase survives at each temperature.

Wall time and hardware
The test of anharmonicity, the third-order constants and phono3py's three runs, in the learned potential, for S35 (56 atoms in the cell): 1,321 s on one H100 and 20 CPU cores, both shared with up to five other calculations.




Further known sources of error: the mesh of k-points or wave vectors.